# Phonons of SrSiO3 in DFT: Sr4Cu8Si5Se3O24

Calculated with VASP (r²SCAN+rVV10) and phonopy.

## The displacements

| Run | Atom | Displacement (Å) | Energy above the undisplaced cell (meV) | Restoring force over displacement (eV/Å²) | Electronic steps |
| --- | --- | --- | --- | --- | --- |
| 1 | O 1 | 0.0073 0.0000 −0.0186 | 7.86 | 39.721 | 11 |
| 2 | O 1 | −0.0200 0.0000 0.0000 | 2.69 | 12.657 | 11 |
| 3 | O 1 | 0.0100 0.0173 −0.0000 | 2.63 | 12.729 | 11 |
| 4 | O 13 | 0.0073 0.0000 −0.0186 | 3.93 | 18.934 | 10 |
| 5 | O 13 | −0.0200 0.0000 0.0000 | 2.88 | 14.007 | 10 |
| 6 | O 13 | 0.0100 0.0173 −0.0000 | 2.82 | 13.605 | 11 |
| 7 | O 25 | 0.0073 0.0000 −0.0186 | 2.14 | 10.149 | 11 |
| 8 | O 25 | −0.0200 0.0000 0.0000 | 4.26 | 20.433 | 10 |
| 9 | O 25 | 0.0100 0.0173 −0.0000 | 9.19 | 45.227 | 11 |
| 10 | O 37 | 0.0073 0.0000 −0.0186 | 5.67 | 27.359 | 11 |
| 11 | O 37 | −0.0200 0.0000 0.0000 | 1.31 | 5.885 | 11 |
| 12 | O 37 | 0.0100 0.0173 −0.0000 | 2.77 | 13.441 | 11 |
| 13 | O 49 | 0.0100 0.0173 −0.0000 | 4.38 | 21.557 | 11 |
| 14 | O 49 | 0.0073 0.0000 −0.0186 | 2.87 | 13.785 | 10 |
| 15 | Si 55 | 0.0073 0.0000 −0.0186 | 11.92 | 58.527 | 11 |
| 16 | Si 55 | −0.0200 0.0000 0.0000 | 7.89 | 38.989 | 11 |
| 17 | Si 55 | 0.0100 0.0173 −0.0000 | 8.46 | 41.589 | 11 |
| 18 | Si 67 | 0.0100 0.0173 −0.0000 | 7.98 | 39.578 | 11 |
| 19 | Si 67 | 0.0073 0.0000 −0.0186 | 12.16 | 60.282 | 11 |
| 20 | Sr 73 | 0.0073 0.0000 −0.0186 | 1.69 | 7.926 | 10 |
| 21 | Sr 73 | −0.0200 0.0000 0.0000 | 1.49 | 6.857 | 11 |
| 22 | Sr 73 | 0.0100 0.0173 −0.0000 | 1.86 | 8.543 | 10 |
| 23 | Sr 85 | 0.0073 0.0000 −0.0186 | 1.65 | 7.691 | 11 |
| 24 | Sr 85 | −0.0200 0.0000 0.0000 | 1.81 | 8.452 | 11 |
| 25 | Sr 85 | 0.0100 0.0173 −0.0000 | 1.74 | 8.134 | 11 |
| 26 | O 1 | −0.0073 0.0000 0.0186 | 7.50 | 36.102 | 11 |
| 27 | O 1 | 0.0200 −0.0000 −0.0000 | 2.57 | 12.524 | 10 |
| 28 | O 1 | −0.0100 −0.0173 0.0000 | 2.71 | 12.847 | 11 |
| 29 | O 13 | −0.0073 0.0000 0.0186 | 4.03 | 19.728 | 11 |
| 30 | O 13 | 0.0200 −0.0000 −0.0000 | 2.94 | 13.957 | 11 |
| 31 | O 13 | −0.0100 −0.0173 0.0000 | 2.85 | 13.621 | 11 |
| 32 | O 25 | −0.0073 0.0000 0.0186 | 2.19 | 10.359 | 10 |
| 33 | O 25 | 0.0200 −0.0000 −0.0000 | 4.42 | 21.815 | 10 |
| 34 | O 25 | −0.0100 −0.0173 0.0000 | 9.12 | 45.200 | 11 |
| 35 | O 37 | −0.0073 0.0000 0.0186 | 5.88 | 29.273 | 11 |
| 36 | O 37 | 0.0200 −0.0000 −0.0000 | 1.27 | 5.890 | 11 |
| 37 | O 37 | −0.0100 −0.0173 0.0000 | 2.82 | 13.357 | 11 |
| 38 | O 49 | −0.0100 −0.0173 0.0000 | 4.21 | 20.215 | 11 |
| 39 | Si 55 | −0.0073 0.0000 0.0186 | 12.29 | 61.516 | 11 |
| 40 | Si 55 | 0.0200 −0.0000 −0.0000 | 8.40 | 41.343 | 10 |
| 41 | Si 55 | −0.0100 −0.0173 0.0000 | 7.92 | 39.197 | 11 |
| 42 | Si 67 | −0.0100 −0.0173 0.0000 | 8.55 | 41.967 | 11 |
| 43 | Sr 73 | −0.0073 0.0000 0.0186 | 1.69 | 7.857 | 11 |
| 44 | Sr 73 | 0.0200 −0.0000 −0.0000 | 1.46 | 6.768 | 10 |
| 45 | Sr 73 | −0.0100 −0.0173 0.0000 | 1.82 | 8.723 | 11 |
| 46 | O 49 | −0.0073 0.0000 0.0186 | 2.87 | 13.784 | 10 |
| 47 | Si 67 | −0.0073 0.0000 0.0186 | 12.16 | 60.281 | 11 |
| 48 | Sr 85 | −0.0073 0.0000 0.0186 | 1.65 | 7.690 | 11 |
| 49 | Sr 85 | 0.0200 −0.0000 −0.0000 | 1.81 | 8.454 | 11 |
| 50 | Sr 85 | −0.0100 −0.0173 0.0000 | 1.74 | 8.132 | 11 |

## The run that the report quotes

```
DAV:   5    -0.111751714767E+04   -0.14720E-02   -0.15988E-02  1032   0.308E-01    0.207E-01
DAV:   6    -0.111751699595E+04    0.15173E-03   -0.12226E-03  1136   0.170E-01    0.139E-01
DAV:   7    -0.111751708901E+04   -0.93057E-04   -0.61037E-04  1112   0.660E-02    0.864E-02
DAV:   8    -0.111751705518E+04    0.33826E-04   -0.24735E-04  1152   0.674E-02    0.401E-02
DAV:   9    -0.111751707224E+04   -0.17063E-04   -0.55995E-05   992   0.176E-02    0.287E-02
DAV:  10    -0.111751706937E+04    0.28705E-05   -0.61748E-06   616   0.155E-02    0.852E-03
DAV:  11    -0.111751707008E+04   -0.70938E-06   -0.13359E-05   704   0.709E-03
   1 F= -.11175171E+04 E0= -.11175171E+04  d E =-.569233E-16
```

```
  FREE ENERGIE OF THE ION-ELECTRON SYSTEM (eV)
  ---------------------------------------------------
  free  energy   TOTEN  =     -1117.51707008 eV

  energy  without entropy=    -1117.51707008  energy(sigma->0) =    -1117.51707008
 POSITION                                       TOTAL-FORCE (eV/Angst)
 -----------------------------------------------------------------------------------
      0.85077     10.01581     -6.10963        -0.238153     -0.124262      0.580812
     -5.28929      6.45863     -6.10929         0.002334     -0.000576     -0.000494
      0.85077      2.90146     -6.10963         0.002948      0.000686     -0.000297
      5.13378     10.01581     -9.05585         0.006945      0.000124     -0.001718
     -1.00628      6.45863     -9.05551        -0.004423     -0.001721      0.005964
      5.13378      2.90146     -9.05585        -0.005326      0.003005      0.006069
     -3.00113      0.65571     -4.00035        -0.010272     -0.003723     -0.007684
     -3.00113      7.77005     -4.00035         0.004695      0.003179     -0.005337
      3.13893      4.21288     -4.00069        -0.001494      0.000442     -0.000648
     -7.28414      0.65571     -1.05413         0.009279      0.001793     -0.017788
     -7.28414      7.77005     -1.05413        -0.000234     -0.001816     -0.004412
     -1.14408      4.21288     -1.05447         0.002257     -0.000473     -0.002807
      0.78988      9.99751     -8.94494         0.104473      0.080269      0.385375
      6.92994      6.44034     -8.94529        -0.001046      0.001593     -0.000194
      0.78988      2.88317     -8.94494        -0.000587      0.002036     -0.000407
      5.19468      9.99751     -6.22054         0.014603      0.002453      0.014279
     -0.94538      6.44034     -6.22019         0.004775      0.006920      0.005108
     -7.08544      2.88317     -6.21985         0.006028     -0.005111      0.006364
     -2.94024      0.67400     -1.16503         0.000986     -0.002121     -0.004424
     -2.94024      7.78834     -1.16503        -0.000184     -0.007089     -0.008283
     -9.08030      4.23117     -1.16469         0.001585      0.001214     -0.001453
     -7.34503      0.67400     -3.88944         0.004067     -0.005072     -0.014939
      4.93509      7.78834     -3.89013        -0.006914      0.000261     -0.005134
     -1.20497      4.23117     -3.88978        -0.002193     -0.000395     -0.002407
     -4.47317      1.35370     -7.56547        -0.030706     -0.023565      0.069677
      7.80695      8.46804     -7.56616         0.003259     -0.001970      0.001418
      1.66689      4.91087     -7.56581         0.000430     -0.002951      0.002213
     -1.82239      1.35370     -7.59932         0.002431      0.009111      0.002764
     -1.82239      8.46804     -7.59932         0.001819     -0.000729      0.009407
      4.31767      4.91087     -7.59967         0.000158     -0.004358      0.003883
      2.32281      9.31782     -2.54451        -0.001203      0.003262     -0.005471
     -3.81725      5.76065     -2.54416        -0.002143      0.000159     -0.003049
     -9.95731      2.20348     -2.54382        -0.000285      0.004557     -0.003561
     -0.32796      9.31782     -2.51065         0.003566      0.001666     -0.010502
     -6.46802      5.76065     -2.51031         0.001145      0.001446     -0.002221
     -0.32796      2.20348     -2.51065        -0.001055      0.004533     -0.001824
     -3.17153      3.09955     -8.99421        -0.001248      0.002388      0.004167
      9.10860     10.21389     -8.99490        -0.001171      0.001067      0.004938
      2.96854      6.65672     -8.99455         0.002516     -0.006401      0.004040
     -3.12404      3.09955     -6.17058        -0.000743      0.005267      0.007267
     -3.12404     10.21389     -6.17058         0.006542      0.001795      0.002774
      3.01602      6.65672     -6.17093        -0.003780      0.004304      0.005300
      1.02117      7.57196     -1.11577         0.002130     -0.001797     -0.008485
     -5.11889      4.01479     -1.11542        -0.000905     -0.001348     -0.003057
    -11.25895      0.45762     -1.11508        -0.005424      0.002201     -0.007980
      0.97368      7.57196     -3.93939        -0.000127      0.005131     -0.010335
     -5.16638      4.01479     -3.93905         0.000457     -0.008271     -0.004016
      0.97368      0.45762     -3.93939         0.001641     -0.001461     -0.002005
      2.99228      9.72905     -7.58274        -0.116886      0.039384      0.072130
     -3.14778      6.17188     -7.58240         0.001613      0.001571      0.001866
      2.99228      2.61471     -7.58274         0.001406      0.000120      0.002325
     -5.14264      0.94247     -2.52724         0.002873     -0.001112     -0.007721
     -5.14263      8.05681     -2.52724        -0.001358     -0.002401     -0.004485
      0.99743      4.49964     -2.52758        -0.000428      0.000499     -0.001547
      1.44191     10.36975     -7.52591         0.303949      0.029736     -1.202599
     -4.69081      6.81258     -7.54417        -0.004559     -0.002224     -0.002850
      1.44925      3.25541     -7.54452        -0.004758     -0.002402     -0.002912
      4.53531     10.36975     -7.62096        -0.044472     -0.013299     -0.001159
     -1.60476      6.81258     -7.62062         0.001452     -0.006095     -0.009173
      4.53531      3.25541     -7.62096         0.001325      0.000067     -0.009245
     -3.59961      0.30176     -2.56546         0.003256      0.002968      0.013729
     -3.59961      7.41610     -2.56546         0.003346      0.004716      0.012742
      2.54045      3.85893     -2.56580         0.003367      0.000027      0.005437
     -6.68566      0.30176     -2.48901        -0.008564      0.004059      0.021144
     -6.68566      7.41610     -2.48901        -0.000303      0.003758      0.004079
     -0.54560      3.85893     -2.48936        -0.002512      0.000933      0.001216
     -3.14778      2.36780     -7.58240         0.000544     -0.012311     -0.004077
     -3.14778      9.48214     -7.58240        -0.005535      0.004658     -0.009904
      2.99228      5.92497     -7.58274         0.000059      0.008765     -0.009938
      0.99743      8.30372     -2.52758        -0.001827     -0.005639      0.015550
     -5.14264      4.74655     -2.52724         0.000554     -0.002353      0.005150
      0.99743      1.18938     -2.52758         0.001222     -0.008639      0.007396
      2.92422      8.83258    -10.10095        -0.024002      0.023558      0.036016
     -3.21584      5.27541    -10.10060         0.000070     -0.002837      0.000374
      2.92422      1.71824    -10.10095         0.003557     -0.002788      0.000184
      3.06033      8.83258     -5.06453         0.036428     -0.019798      0.007749
     -3.07973      5.27541     -5.06419        -0.000932     -0.002911     -0.000315
     -9.21979      1.71824     -5.06384        -0.006772      0.001307      0.001406
     -5.07458      1.83893     -0.00903        -0.004833     -0.001507      0.004740
     -5.07458      8.95327     -0.00903         0.019633      0.012719      0.008803
      1.06548      5.39610     -0.00937        -0.001221      0.001945      0.000782
     -5.21069      1.83893     -5.04544         0.001083      0.046447      0.023197
      7.06943      8.95327     -5.04613        -0.002912      0.003227     -0.000517
      0.92937      5.39610     -5.04579         0.001362     -0.004230     -0.000053
     -1.07518      8.89293     -5.05499        -0.035043     -0.020549      0.020753
      5.06488      5.33576     -5.05533        -0.000202      0.001447     -0.000113
     -1.07518      1.77859     -5.05499         0.003510     -0.000273     -0.004144
     -9.21009      1.77859      0.00052         0.005941     -0.030348      0.019560
      3.07003      8.89293     -0.00017        -0.001851      0.000686      0.003002
     -3.07003      5.33576      0.00017         0.000968      0.003466      0.000536
 -----------------------------------------------------------------------------------
    total drift:                               -0.000102     -0.000093     -0.000014
```

## Frequencies at the wave vectors that the supercell holds, in THz

(0.333, −0.333, 0.000): 2.27 2.38 2.56 2.70 2.75 2.91 3.19 3.40 3.51 3.53 3.67 3.80 3.94 3.95 4.03 4.21 4.38 4.42 4.68 4.78 4.96 5.15 5.24 5.27 5.29 5.41 5.42 5.64 5.70 5.79 5.82 6.01 6.13 6.22 6.46 6.95 8.19 8.21 8.34 8.36 8.41 8.59 9.82 10.02 10.08 10.36 10.37 10.82 10.93 11.26 11.29 11.36 13.16 13.19 13.21 13.26 13.35 13.38 14.44 14.46 14.57 14.66 16.02 16.15 16.32 16.85 17.23 17.28 21.03 21.15 21.39 21.43 27.31 27.33 27.34 27.42 27.67 28.00 29.29 29.46 29.51 29.55 29.72 30.00 31.59 31.93 32.13 32.24 32.42 32.79

Further known sources of error: the phonons' missing dipole–dipole term.
